# Powder patterns and thermal motion: Na15TaVSbO15, polymorph S4

DFT here is VASP in r²SCAN+rVV10.

The nominal charges in Na15TaVSbO15 are Na +1, Ta +5, V +5, Sb +5 and O -2.

Conventional cell of polymorph S4 at 300 K, from DFT's static cell and the learned potential's expansion by zero-point and thermal motion together
Polymorph S4's values are those of ordering S29 (Cm, 33 atoms) alone. It stands for 100% of the weight at 300 K, which is its own and that of any other orderings that weren't calculated and are assigned to it. It is periodic, so disorder among the sites isn't included.
| Space group | a (Å) | b | c | α (°) | β | γ |
| --- | --- | --- | --- | --- | --- | --- |
| Cm | 14.476 | 9.842 | 6.439 | 90.0 | 103.3 | 90.0 |

Its highest X-ray peaks from 2θ = 3.1° to 70°, simulated for a wavelength of 1.5406 Å and lines 0.12° wide, each given by the reflection that adds the most at its top, and how far the learned potential's own cell would shift that
| h k l | d (Å) | 2θ (°) | Peak's height (highest = 100) | Shift in 2θ (°) |
| --- | --- | --- | --- | --- |
| 2 0 −1 | 5.329 | 16.62 | 74 | −0.07 |
| 1 1 1 | 4.661 | 19.03 | 88 | −0.11 |
| 3 1 0 | 4.239 | 20.94 | 77 | −0.13 |
| 3 3 0 | 2.689 | 33.29 | 49 | −0.19 |
| 6 0 0 | 2.348 | 38.30 | 47 | −0.26 |
| 1 3 −2 | 2.299 | 39.16 | 100 | −0.17 |

Mean square displacements in S4 at 300 K, in the learned potential (Å²)
| O | Na | V | Sb | Ta |
| --- | --- | --- | --- | --- |
| 0.0103 | 0.0127 | 0.0072 | 0.0047 | 0.0052 |

Limits and warnings
Texture, absorption, anomalous scattering and diffuse scattering are left out.
Each ordering is periodic, so lines that come only from its order would be weaker, broader or absent in a disordered sample.
In S4 60% of the rms force at 600 K isn't harmonic, so its values at that temperature and above are rough.
For Na in S4 45% of the rms force isn't harmonic at 300 K, so that element's motion is rough from there.
No separate long-range electric term is added to the phonons, so the splitting of longitudinal from transverse optical modes is missing at Γ and rough near it.
